# Phonons of Cu3Se2 in DFT: Rb3Cu2SeBr3

Calculated with VASP (r²SCAN+rVV10) and phonopy.

## The displacements

| Run | Atom | Displacement (Å) | Energy above the undisplaced cell (meV) | Restoring force over displacement (eV/Å²) | Electronic steps |
| --- | --- | --- | --- | --- | --- |
| 1 | Cu 1 | −0.0102 −0.0102 −0.0139 | 0.74 | 3.554 | 20 |
| 2 | Cu 17 | −0.0102 −0.0102 −0.0139 | 0.95 | 5.461 | 18 |
| 3 | Cu 17 | −0.0102 0.0102 0.0139 | 0.95 | 4.751 | 20 |
| 4 | Se 49 | −0.0102 −0.0102 −0.0139 | 1.76 | 7.582 | 19 |
| 5 | Se 49 | −0.0102 0.0102 0.0139 | 1.48 | 7.946 | 18 |
| 6 | Cu 1 | 0.0102 0.0102 0.0139 | 0.76 | 3.696 | 20 |
| 7 | Cu 17 | 0.0102 0.0102 0.0139 | 1.18 | 5.099 | 19 |
| 8 | Cu 17 | 0.0102 −0.0102 −0.0139 | 0.90 | 4.678 | 19 |
| 9 | Se 49 | 0.0102 0.0102 0.0139 | 1.24 | 7.380 | 19 |
| 10 | Se 49 | 0.0102 −0.0102 −0.0139 | 1.72 | 8.146 | 19 |

## The run that the report quotes

```
DAV:  13    -0.974340554461E+03    0.34699E-04   -0.64662E-04 14072   0.218E-01    0.105E-01
DAV:  14    -0.974340598534E+03   -0.44073E-04   -0.56836E-04 16840   0.159E-01    0.984E-02
DAV:  15    -0.974340576140E+03    0.22394E-04   -0.21291E-04 14232   0.124E-01    0.683E-02
DAV:  16    -0.974340560399E+03    0.15741E-04   -0.13717E-04 14928   0.107E-01    0.277E-02
DAV:  17    -0.974340564254E+03   -0.38549E-05   -0.70487E-05 17760   0.358E-02    0.244E-02
DAV:  18    -0.974340559787E+03    0.44669E-05   -0.15589E-05 11848   0.348E-02    0.208E-02
DAV:  19    -0.974340561450E+03   -0.16625E-05   -0.92092E-06  9248   0.160E-02
   1 F= -.97434056E+03 E0= -.97411043E+03  d E =-.460255E+00
```

```
  FREE ENERGIE OF THE ION-ELECTRON SYSTEM (eV)
  ---------------------------------------------------
  free  energy   TOTEN  =      -974.34056145 eV

  energy  without entropy=     -973.88030598  energy(sigma->0) =     -974.11043372
 POSITION                                       TOTAL-FORCE (eV/Angst)
 -----------------------------------------------------------------------------------
     -9.45213      3.15071      2.15098        -0.006092     -0.003937     -0.000022
     -9.45213      3.15071    -10.75488        -0.001538     -0.001521     -0.002183
     -9.45213      3.15071     -6.45293         0.000319     -0.000026      0.000394
     -9.45213      3.15071     -2.15098        -0.000635     -0.000595     -0.000295
     -3.15071      3.15071      2.15098         0.002187     -0.000400      0.000531
     -9.45213      9.45213     -2.15098        -0.000021     -0.000143     -0.000073
     -9.45213      9.45213      2.15098        -0.000965     -0.000096     -0.000995
     -3.15071      3.15071     -2.15098         0.000298      0.000228     -0.000368
     -6.30142      6.30142     -6.45293        -0.027437     -0.027580     -0.013860
     -6.30142      6.30142     -2.15098         0.000977      0.000643     -0.001324
     -6.30142      6.30142      2.15098         0.000008      0.000534     -0.000435
     -6.30142      6.30142      6.45293        -0.000268     -0.000122     -0.000301
    -12.60284      6.30142     -6.45293         0.000543     -0.000161     -0.000566
    -12.60284      6.30142     -2.15098         0.000918     -0.001043      0.001436
     -6.30142     -0.00000     -6.45293         0.000132      0.001201     -0.000984
     -6.30142      0.00000     -2.15098        -0.001211     -0.000534     -0.000428
    -10.36694      0.91481      1.12644         0.008543     -0.001489     -0.043659
    -10.36694      0.91481    -11.77942        -0.016180      0.015601     -0.041881
    -10.36694      0.91481     -7.47746        -0.004332      0.004962     -0.008337
    -10.36694      0.91481     -3.17551        -0.005753      0.005529     -0.008171
     -4.06552      0.91481      1.12644        -0.004114      0.005791     -0.009216
    -10.36694      7.21623     -3.17551        -0.006038      0.004877     -0.008186
    -10.36694      7.21623      1.12644        -0.005640      0.005242     -0.008109
     -4.06552      0.91481     -3.17551        -0.004813      0.005206     -0.009721
     -5.38661     -2.23590     -5.42839         0.010708     -0.011986      0.007282
    -11.68803      4.06552     -9.73034         0.004265      0.005462      0.009722
    -11.68803      4.06552     -5.42839         0.005191      0.005229      0.008843
    -11.68803      4.06552     -1.12644         0.005042      0.004372      0.008752
     -5.38661      4.06552      3.17551         0.005278      0.005055      0.009251
    -11.68803     10.36694     -1.12644         0.005630      0.004978      0.009562
     -5.38661      4.06552     -5.42839         0.005865      0.003370      0.008579
     -5.38661      4.06552     -1.12644         0.005845      0.004499      0.008649
    -13.51764      8.53732     -5.42839        -0.006948     -0.005098      0.008305
     -7.21623      2.23590     -9.73034        -0.005387     -0.005144      0.009132
     -7.21623      2.23590     -5.42839        -0.004809     -0.005553      0.008502
     -7.21623      2.23590     -1.12644        -0.005479     -0.004544      0.007880
    -13.51764      2.23590    -14.03230        -0.030948      0.005614      0.008634
    -13.51764      2.23590     -9.73034        -0.005376     -0.004835      0.009192
    -13.51764      2.23590     -5.42839        -0.005548     -0.005400      0.008484
     -7.21623     -4.06552     -9.73034        -0.005456     -0.006120      0.009835
     -8.53732      5.38661      1.12644         0.005176     -0.003371     -0.009814
     -8.53732      5.38661      5.42839         0.005630     -0.004675     -0.007195
     -8.53732      5.38661     -7.47746         0.007189     -0.003537     -0.006924
     -8.53732      5.38661     -3.17551         0.005159     -0.005251     -0.009395
     -8.53732     -0.91481     -7.47746         0.005860     -0.005365     -0.008354
     -8.53732     -0.91481     -3.17551         0.005615     -0.005201     -0.008670
    -14.83874      5.38661     -7.47746         0.003950     -0.005445     -0.009769
    -14.83874      5.38661     -3.17551         0.004999     -0.005904     -0.009269
    -11.16041      1.68794    -13.92575         0.081956      0.048353      0.138518
    -11.15024      1.69811     -9.60991         0.009072     -0.008073      0.010301
    -11.15024      1.69811     -5.30796         0.009554     -0.009593      0.015878
    -11.15024      1.69811     -1.00601         0.010918     -0.009617      0.010204
    -11.15024      7.99953     -5.30796         0.010282     -0.009172      0.016545
    -11.15024      7.99953     -1.00601         0.009855     -0.009227      0.015824
     -4.84882      1.69811     -5.30796         0.009811     -0.009332      0.016069
     -4.84882      1.69811     -1.00601         0.009633     -0.010072      0.016752
    -10.90472      4.84882      1.00601        -0.008976     -0.009716     -0.011509
     -4.60331     -1.45260     -3.29594        -0.009400     -0.020795     -0.024647
    -10.90472      4.84882     -7.59790        -0.009664     -0.009102     -0.016085
    -10.90472      4.84882     -3.29594        -0.009051     -0.009380     -0.016269
    -10.90472     -1.45260     -7.59790        -0.009721     -0.009969     -0.016406
    -10.90472     -1.45260     -3.29594        -0.010416     -0.009625     -0.016124
    -17.20614      4.84882     -7.59790        -0.005896     -0.024629     -0.024131
    -10.90472     -1.45260    -11.89985        -0.011182     -0.010353     -0.015847
     -7.99953      1.45260      1.00601         0.011079      0.009083     -0.013735
    -14.30095      7.75401     -3.29594        -0.001339      0.012726     -0.022770
     -7.99953      1.45260     -7.59790         0.010006      0.009673     -0.015686
     -7.99953      1.45260     -3.29594         0.009406      0.009695     -0.016321
     -1.69811      1.45260      1.00601        -0.005480      0.010371     -0.026341
     -7.99953      7.75401     -3.29594         0.009353      0.010688     -0.013960
     -7.99953      7.75401      1.00601         0.009954      0.010599     -0.016087
     -7.99953      7.75401      5.30796         0.009617      0.009391     -0.015777
     -7.75401      4.60331      3.29594        -0.011649      0.008177      0.015072
     -7.75401      4.60331     -9.60991        -0.009882      0.008940      0.015661
     -7.75401      4.60331     -5.30796        -0.010604      0.008079      0.014288
     -7.75401      4.60331     -1.00601        -0.009460      0.010311      0.016699
     -7.75401     -1.69811     -5.30796        -0.011310      0.008234      0.016441
    -14.05543      4.60331     -9.60991        -0.008729      0.010628      0.016499
    -14.05543      4.60331     -5.30796        -0.009419      0.009986      0.016189
     -7.75401     -1.69811     -9.60991        -0.008654      0.010404      0.016293
 -----------------------------------------------------------------------------------
    total drift:                                0.000143     -0.000047     -0.000167
```

## Frequencies at the wave vectors that the supercell holds, in THz

(0.250, 0.000, 0.500): 1.56 1.56 1.81 1.81 2.57 2.57 2.72 2.72 2.96 2.96 3.36 3.36 3.65 3.65 3.94 3.94 4.60 4.60 5.04 5.04 5.72 5.72 6.03 6.03 6.14 6.14 6.37 6.37 6.83 6.83

(0.000, 0.500, 0.500): 1.66 1.66 2.06 2.06 2.07 2.07 2.24 2.24 3.27 3.27 3.64 3.64 3.68 3.68 3.83 3.83 4.37 4.37 4.89 4.89 5.87 5.87 6.01 6.01 6.08 6.08 6.43 6.43 6.52 6.52

(0.500, 0.500, 0.500): 1.83 1.83 1.95 1.95 2.24 2.24 2.57 2.57 3.01 3.01 3.58 3.58 3.77 3.77 4.34 4.34 4.84 4.84 4.89 4.89 5.90 5.90 5.98 5.98 6.15 6.15 6.47 6.47 6.58 6.58

(0.500, 0.000, 0.000): 1.86 1.86 2.20 2.20 2.45 3.00 3.12 3.25 3.26 3.34 3.34 3.52 3.52 3.56 4.18 4.42 4.66 4.66 5.15 5.15 5.56 5.57 5.70 5.80 5.93 5.93 6.41 6.75 6.75 6.79
